# Phonons of Cs4PbCl6 in DFT: Cs6SrCaEuHg2PbCl18

Calculated with VASP (r²SCAN+rVV10) and phonopy.

## The displacements

| Run | Atom | Displacement (Å) | Energy above the undisplaced cell (meV) | Restoring force over displacement (eV/Å²) | Electronic steps |
| --- | --- | --- | --- | --- | --- |
| 1 | Cs 1 | 0.0000 0.0113 0.0165 | 0.58 | 2.842 | 9 |
| 2 | Cs 5 | 0.0100 −0.0173 0.0000 | 0.23 | 1.879 | 9 |
| 3 | Cs 5 | 0.0000 0.0113 0.0165 | 0.45 | 1.411 | 11 |
| 4 | Pb 17 | 0.0000 0.0113 0.0165 | 1.00 | 4.921 | 9 |
| 5 | Cl 21 | 0.0100 −0.0173 0.0000 | 0.38 | 1.644 | 9 |
| 6 | Cl 21 | 0.0100 0.0173 0.0000 | 0.54 | 2.681 | 9 |
| 7 | Cl 21 | 0.0000 0.0113 0.0165 | 0.39 | 1.762 | 9 |
| 8 | Cs 5 | −0.0100 0.0173 0.0000 | 0.56 | 1.893 | 11 |
| 9 | Cs 5 | 0.0000 −0.0113 −0.0165 | 0.14 | 1.418 | 9 |
| 10 | Cl 21 | −0.0100 0.0173 0.0000 | 0.30 | 1.629 | 11 |
| 11 | Cl 21 | −0.0100 −0.0173 0.0000 | 0.59 | 2.780 | 9 |
| 12 | Cl 21 | 0.0000 −0.0113 −0.0165 | 0.34 | 1.760 | 9 |
| 13 | Cs 1 | 0.0000 −0.0113 −0.0165 | 0.59 | 2.856 | 11 |
| 14 | Pb 17 | 0.0000 −0.0113 −0.0165 | 1.00 | 4.915 | 9 |

## The run that the report quotes

```
DAV:   3    -0.872229821659E+03    0.37640E-02   -0.20446E-02   720   0.529E-01    0.372E+00
DAV:   4    -0.872226607408E+03    0.32143E-02   -0.29113E-02   624   0.495E-01    0.590E-01
DAV:   5    -0.872227267418E+03   -0.66001E-03   -0.40945E-03   736   0.181E-01    0.131E-01
DAV:   6    -0.872227318321E+03   -0.50903E-04   -0.31615E-04   672   0.621E-02    0.274E-02
DAV:   7    -0.872227357123E+03   -0.38802E-04   -0.59941E-05   680   0.232E-02    0.167E-02
DAV:   8    -0.872227363162E+03   -0.60387E-05   -0.33558E-06   408   0.733E-03    0.537E-03
DAV:   9    -0.872227363557E+03   -0.39526E-06   -0.20811E-06   340   0.658E-03
   1 F= -.87222736E+03 E0= -.87222736E+03  d E =-.172692E-29
```

```
  FREE ENERGIE OF THE ION-ELECTRON SYSTEM (eV)
  ---------------------------------------------------
  free  energy   TOTEN  =      -872.22736356 eV

  energy  without entropy=     -872.22736356  energy(sigma->0) =     -872.22736356
 POSITION                                       TOTAL-FORCE (eV/Angst)
 -----------------------------------------------------------------------------------
      7.41427     13.46485      6.60764        -0.001075      0.005920      0.004685
      7.41427     -1.58557      1.08107        -0.000293      0.001595     -0.003408
      4.18304     10.97634      6.60764         0.007537      0.003973      0.009522
      4.18304     -4.07409      1.08107        -0.002919     -0.002581     -0.005183
      7.95377      9.42227      6.60764        -0.006248      0.014961      0.012334
      7.95377     -5.62816      1.08107         0.004088     -0.001595     -0.004656
      2.33399      7.21373      9.37093         0.001110     -0.002435     -0.002026
      8.85101      3.45113      3.84436         0.000974     -0.001254     -0.004858
      5.61978     -1.58557      9.37093         0.000046      0.003444     -0.002023
      5.61978      5.93964      3.84436         0.000016      0.000542     -0.006008
     11.59731      5.65966      9.37093        -0.001936     -0.004066     -0.002700
      5.08028      1.89705      3.84436        -0.001671      0.000340     -0.004858
      5.61978      9.11079      9.97207        -0.000048      0.002128      0.010410
      5.61978     -5.93964      4.44550         0.000750     -0.002514      0.002393
      8.85101     11.59930      9.97207         0.011320      0.007056      0.015805
      8.85101     -3.45113      4.44550         0.000180      0.000375      0.000855
      5.08028     13.15337      9.97207        -0.011570      0.017641      0.019590
      5.08028     -1.89705      4.44550         0.000041     -0.000351      0.001159
      4.18304      4.07409      7.20879        -0.001919      0.000546      0.003893
     10.70006      0.31148      1.68222        -0.001961      0.001727      0.001033
      7.41427      1.58557      7.20879        -0.001000     -0.000678      0.003839
      7.41427      9.11079      1.68222        -0.000925     -0.003429     -0.000227
      7.95377      5.62816      7.20879         0.001974     -0.002879      0.003133
      1.43674      1.86555      1.68222         0.002338      0.001506      0.000978
      6.51703     11.28782      4.14493         0.000082     -0.003044      0.012722
      6.51703      3.76261      9.67150        -0.000162      0.000738     -0.001062
      6.51703      3.76261      1.38164         0.000032     -0.003165      0.012852
      6.51703     -3.76261      6.90822        -0.000106      0.000783     -0.001015
      8.95615      7.98730      9.67150        -0.009862     -0.014339     -0.005046
      2.43913      4.22469      4.14493        -0.008366     -0.014333      0.001056
      1.63877      3.76261      9.67150         0.020522      0.007998     -0.000260
      8.15580      0.00000      4.14493         0.018066     -0.000579      0.002304
      8.95615     -0.46209      9.67150        -0.011035      0.010865     -0.003261
      8.95615      7.06313      4.14493        -0.009218      0.017249      0.003778
      4.87825      7.52521      6.90822        -0.011889      0.007917     -0.000141
     11.39528      3.76261      1.38164        -0.014223     -0.000634      0.002295
      4.07790      0.46209      6.90822         0.004984     -0.017026     -0.003235
      4.07790      7.98730      1.38164         0.006904     -0.010751      0.003792
     10.59492      3.30052      6.90822         0.006361      0.013490     -0.005070
      4.07790     -0.46209      1.38164         0.007745      0.013723      0.001037
      6.51703     11.29907      8.30639        -0.000032     -0.052731     -0.083159
      6.51703     -3.76261      2.76329        -0.000009      0.002300      0.003600
      0.00000      0.00000      0.00000         0.000692      0.000790      0.002536
      6.51703      3.76261      5.52657         0.000703      0.000780      0.002596
 -----------------------------------------------------------------------------------
    total drift:                                0.000002      0.000271     -0.000124
```

## Frequencies at the wave vectors that the supercell holds, in THz

(0.500, 0.500, 0.500): 0.86 0.86 0.86 0.86 1.15 1.15 1.15 1.15 1.23 1.23 1.28 1.28 1.43 1.43 1.43 1.43 1.51 1.51 1.51 1.51 1.52 1.52 1.93 1.93 1.93 1.93 1.98 1.98 2.23 2.23 2.58 2.58 2.88 2.88 2.88 2.88 2.96 2.96 3.10 3.10 3.10 3.10 3.47 3.47 3.47 3.47 3.58 3.58 3.58 3.58 3.74 3.74 3.85 3.85 4.38 4.38 4.38 4.38 4.80 4.80 5.12 5.12 5.12 5.12 5.98 5.98

Further known sources of error: the phonons' missing dipole–dipole term.
